# A search for the first decomposition for F1-1: SrEuCdSe3O9

Its self-consistent runs, the preliminary ones and those for corrections included. Energies and band edges depend on the program, functional, cutoff and k-points
| Program | Functional | Cutoff (eV) | Cell | Å³/atom | k-points | Energy (eV) | Pressure (GPa) | Largest force (eV/Å) |
| --- | --- | --- | --- | --- | --- | --- | --- | --- |
| VASP | r2scan+rvv10 (spin) | 500 | Cd4Se4O12 | 13.596 | 10 | −228.21478 |  | 0.0965 |
| VASP | r2scan+rvv10 | 600 | Cd4Se4O12 | 13.405 | 8 | −228.22321 | 0.041 | 0.0242 |
| VASP | r2scan+rvv10 | 600 | Cd4Se4O12 | 13.405 | 20 | −228.22293 | 0.012 | 0.0241 |
| VASP | r2scan+rvv10 (spin) | 500 | Eu4Se4O12 | 14.646 | 8 | −322.65259 |  | 0.0907 |
| VASP | r2scan+rvv10 (spin) | 600 | Eu4Se4O12 | 14.347 | 12 | −322.75766 | −0.132 | 0.0106 |
| VASP | r2scan+rvv10 (spin) | 500 | Eu4Se4O12 | 14.347 | 18 | −322.68906 |  | 0.0256 |
| VASP | r2scan+rvv10 (spin) | 500 | Eu4Se4O12 | 14.347 | 18 | −322.69983 |  | 0.0247 |
| VASP | r2scan+rvv10 (spin) | 500 | Eu4Se4O12 | 14.347 | 18 | −322.69348 |  | 0.0276 |
| VASP | r2scan+rvv10 (spin) | 600 | Eu4Se4O12 | 14.347 | 42 | −322.75725 | −0.208 | 0.0087 |
| VASP | r2scan+rvv10 (spin) | 500 | Sr2Se2O6 | 15.346 | 14 | −123.10687 |  | 0.1273 |
| VASP | r2scan+rvv10 | 600 | Sr2Se2O6 | 15.009 | 11 | −123.12702 | −0.010 | 0.0089 |
| VASP | r2scan+rvv10 | 600 | Sr2Se2O6 | 15.009 | 48 | −123.12686 | −0.022 | 0.0089 |
| VASP | r2scan+rvv10 (spin) | 500 | Eu2Se2O6 | 14.699 | 14 | −161.32620 |  | 0.0882 |
| VASP | r2scan+rvv10 (spin) | 600 | Eu2Se2O6 | 14.272 | 22 | −161.38241 | 0.051 | 0.0328 |
| VASP | r2scan+rvv10 (spin) | 500 | Eu2Se2O6 | 14.272 | 32 | −161.34194 |  | 0.0313 |
| VASP | r2scan+rvv10 (spin) | 500 | Eu2Se2O6 | 14.272 | 32 | −161.35100 |  | 0.0396 |
| VASP | r2scan+rvv10 (spin) | 500 | Eu4Se4O12 | 14.272 | 20 | −322.69907 |  | 0.0684 |
| VASP | r2scan+rvv10 (spin) | 500 | Eu2Se2O6 | 14.272 | 35 | −161.34953 |  | 0.0193 |
| VASP | r2scan+rvv10 (spin) | 600 | Eu2Se2O6 | 14.272 | 105 | −161.38124 | 0.099 | 0.0125 |
| VASP | r2scan+rvv10 (spin) | 500 | Sr4Cd4Se8O24 | 16.444 | 5 | −473.91631 |  | 0.1078 |
| VASP | r2scan+rvv10 | 600 | Sr4Cd4Se8O24 | 16.000 | 4 | −473.97314 | 0.005 | 0.0200 |
| VASP | r2scan+rvv10 | 600 | Sr4Cd4Se8O24 | 16.000 | 17 | −473.97246 | −0.019 | 0.0185 |
| VASP | r2scan+rvv10 (spin) | 500 | Se8O18 | 13.117 | 6 | −231.99294 |  | 0.2208 |
| VASP | r2scan+rvv10 | 600 | Se8O18 | 12.328 | 6 | −232.18132 | −0.004 | 0.0160 |
| VASP | r2scan+rvv10 | 600 | Se8O18 | 12.328 | 15 | −232.18099 | −0.011 | 0.0160 |
| VASP | r2scan+rvv10 (spin) | 500 | Se8O16 | 15.414 | 7 | −223.52324 |  | 0.1769 |
| VASP | r2scan+rvv10 | 600 | Se8O16 | 14.462 | 5 | −223.63395 | 0.028 | 0.0123 |
| VASP | r2scan+rvv10 | 600 | Se8O16 | 14.462 | 12 | −223.63981 | 0.015 | 0.0177 |
| VASP | r2scan+rvv10 (spin) | 500 | Se8O16 | 15.807 | 9 | −223.33287 |  | 0.3603 |
| VASP | r2scan+rvv10 | 600 | Se8O16 | 14.480 | 6 | −223.62558 | −0.016 | 0.0228 |
| VASP | r2scan+rvv10 | 600 | Se8O16 | 14.480 | 16 | −223.63952 | −0.023 | 0.0261 |
| VASP | r2scan+rvv10 (spin) | 500 | Se4O8 | 15.164 | 10 | −111.67901 |  | 0.2497 |
| VASP | r2scan+rvv10 | 600 | Se4O8 | 13.922 | 8 | −111.76552 | −0.002 | 0.0061 |
| VASP | r2scan+rvv10 | 600 | Se4O8 | 13.926 | 10 | −111.76544 | 0.024 | 0.0018 |
| VASP | r2scan+rvv10 | 600 | Se4O8 | 13.926 | 30 | −111.77027 | −0.013 | 0.0024 |
| VASP | r2scan+rvv10 (spin) | 500 | Cd2Se2 | 28.817 | 10 | −70.71082 |  | 0.0145 |
| VASP | r2scan+rvv10 | 600 | Cd2Se2 | 28.473 | 8 | −70.68607 | 0.001 | 0.0010 |
| VASP | r2scan+rvv10 | 600 | Cd2Se2 | 28.473 | 24 | −70.72804 | −0.090 | 0.0140 |
| VASP | r2scan+rvv10 (spin) | 500 | Eu6Se1O12 | 13.975 | 6 | −369.77157 |  | 0.0877 |
| VASP | r2scan+rvv10 (spin) | 600 | Eu6Se1O12 | 13.839 | 6 | −369.82107 | 0.112 | 0.0254 |
| VASP | r2scan+rvv10 (spin) | 600 | Eu6Se1O12 | 13.839 | 26 | −369.82122 | −0.046 | 0.0246 |
| VASP | r2scan+rvv10 (spin) | 500 | Eu6Se1O12 | 13.839 | 12 | −369.65823 |  | 0.0569 |
| VASP | r2scan+rvv10 (spin) | 500 | Eu6Se1O12 | 13.839 | 12 | −369.78878 |  | 0.0272 |
| VASP | r2scan+rvv10 (spin) | 500 | Eu12Se2O24 | 13.839 | 6 | −739.29437 |  | 0.0862 |
| VASP | r2scan+rvv10 (spin) | 500 | Eu12Se2O24 | 13.839 | 6 | −739.44723 |  | 0.0320 |
| VASP | r2scan+rvv10 (spin) | 600 | Eu6Se1O12 | 13.839 | 19 | −369.82099 | 0.124 | 0.0239 |
| VASP | r2scan+rvv10 (spin) | 500 | Eu16O24 | 16.040 | 3 | −890.37421 |  | 0.0355 |
| VASP | r2scan+rvv10 (spin) | 600 | Eu16O24 | 15.907 | 4 | −890.46349 | 0.079 | 0.0059 |
| VASP | r2scan+rvv10 (spin) | 500 | Eu16O24 | 15.907 | 4 | −890.25282 |  | 0.0249 |
| VASP | r2scan+rvv10 (spin) | 500 | Eu16O24 | 15.907 | 4 | −890.38870 |  | 0.0085 |
| VASP | r2scan+rvv10 (spin) | 500 | Eu16O24 | 15.907 | 8 | −890.13732 |  | 0.0266 |
| VASP | r2scan+rvv10 (spin) | 600 | Eu16O24 | 15.907 | 11 | −890.46243 | 0.069 | 0.0054 |
| VASP | r2scan+rvv10 (spin) | 500 | Sr4Se4O12 | 15.347 | 8 | −246.23506 |  | 0.1418 |
| VASP | r2scan+rvv10 | 600 | Sr4Se4O12 | 15.021 | 6 | −246.24660 | −0.024 | 0.0101 |
| VASP | r2scan+rvv10 | 600 | Sr4Se4O12 | 15.021 | 22 | −246.25183 | −0.006 | 0.0173 |
